# Local structure and the atoms' vibrations: Si3SnHgSe9, polymorph F2

The nominal charges in Si3SnHgSe9 are Si +4, Sn +4, Hg +2 and Se -2.

Local structure and the atoms' vibrations of polymorph F2: near contacts, from the learned potential's harmonic phonons
Polymorph F2 is an ensemble of orderings, and the values are those of ordering F2-1 (P1, 28 atoms) alone. It stands for 92% of the weight at 300 K, which is its own and that of any other orderings that weren't calculated and are assigned to it. It is periodic, so disorder among the sites isn't included.
| Pair | Contacts in the primitive cell | Mean length (Å) | Static variance (Å²) | Thermal σ² at 20 K (Å²) | At 300 K | Range of lengths (Å) | Range of σ² at 300 K |
| --- | --- | --- | --- | --- | --- | --- | --- |
| Si–Se | 24 | 2.279 | 0.0008 | 0.0021 | 0.0030 | 2.209 to 2.329 | 0.0025 to 0.0035 |
| Sn–Se | 8 | 2.541 | 0.0002 | 0.0016 | 0.0032 | 2.518 to 2.556 | 0.0030 to 0.0034 |
| Hg–Se | 8 | 2.709 | 0.0250 | 0.0027 | 0.0155 | 2.552 to 2.981 | 0.0048 to 0.0414 |

The atoms' vibrations in ordering F2-1, where β is the reduced partition function ratio for a nominal isotope one unit heavier than the element's mean mass
| Element | Kinetic energy at 300 K (meV) | Mean force constant (N/m) | 1000 ln β per mass unit at 300 K | At 600 K |
| --- | --- | --- | --- | --- |
| Si | 49.69 | 260 | 14.52 | 3.82 |
| Se | 40.94 | 140 | 1.05 | 0.27 |
| Sn | 40.88 | 202 | 0.68 | 0.17 |
| Hg | 39.27 | 80 | 0.09 | 0.02 |

Limits and warnings
The motion is harmonic, so the peaks are symmetric. These values have no error bar of their own.
With the force constants interpolated between the supercell's own wave vectors, ordering F2-1 has imaginary modes down to 0.47i THz, which are left out of any sum that meets them. At q = (5/37, 2/37, 10/37) in the conventional cell's reciprocal axes, interpolation gives 0.47i THz, and a supercell that holds that wave vector gives 0.38 THz. So that mode is an artefact of the interpolation. False softness tends to overstate the atoms' thermal motion, and makes other values that hang on the lowest modes less sure.
With the force constants interpolated between the supercell's own wave vectors, ordering F2-5 has imaginary modes down to 0.41i THz, which are left out of any sum that meets them. At q = (−1/19, −2/19, −2/19) in the conventional cell's reciprocal axes, interpolation gives 0.41i THz, and a supercell that holds that wave vector gives 0.24 THz. So that mode is an artefact of the interpolation. False softness tends to overstate the atoms' thermal motion, and makes other values that hang on the lowest modes less sure.
For Hg in ordering F2-1 45% of the rms force isn't harmonic at 300 K, so that element's motion is rough from there.
For Hg in ordering F2-5 62% of the rms force isn't harmonic at 600 K, so that element's motion is rough from there.
No separate long-range electric term is added to the phonons, so the splitting of longitudinal from transverse optical modes is missing at Γ and rough near it.
Neutrons are strongly absorbed by natural Hg, and that absorption is left out.

Wall time and hardware
The phonons, the pair distributions and the neutron spectra together, in the learned potential, for ordering F2-1 (28 atoms in the cell): 27 s on one H100 and 20 CPU cores, both shared with up to five other calculations.
The phonons, the pair distributions and the neutron spectra together, in the learned potential, for ordering F2-5 (56 atoms in the cell): 63 s on one H100 and 20 CPU cores, both shared with up to five other calculations.
